# Excerpts of the DFT runs: K2Ca2Ge3F18

Calculated with VASP (r²SCAN+rVV10).

The nominal charges in K2Ca2Ge3F18 are K +1, Ca +2, Ge +4 and F -1.

VASP, the last line of OSZICAR for every state that had DFT:
polymorph F3-1, state F1-1, 50 atoms: 1 F= -.42245521E+03 E0= -.42245521E+03  d E =-.891666E-29
    E0 / atoms = -422.45521 / 50 = -8.44910 eV
polymorph F3-1, state F3-1, 50 atoms: 1 F= -.42245368E+03 E0= -.42245368E+03  d E =-.314400E-18
    E0 / atoms = -422.45368 / 50 = -8.44907 eV
polymorph S17, state S17, 50 atoms: 1 F= -.42194354E+03 E0= -.42194354E+03  d E =-.668010E-12
    E0 / atoms = -421.94354 / 50 = -8.43887 eV
polymorph F2, state F2-1, 50 atoms: 1 F= -.42188713E+03 E0= -.42188713E+03  d E =-.109254E-25
    E0 / atoms = -421.88713 / 50 = -8.43774 eV
polymorph S55, state S55, 50 atoms: 1 F= -.42163389E+03 E0= -.42163389E+03  d E =-.745707E-42
    E0 / atoms = -421.63389 / 50 = -8.43268 eV
polymorph S49, state S49, 50 atoms: 1 F= -.42162532E+03 E0= -.42162532E+03  d E =-.222648E-35
    E0 / atoms = -421.62532 / 50 = -8.43251 eV
polymorph S14, state S14, 50 atoms: 1 F= -.42161727E+03 E0= -.42161727E+03  d E =-.102848E-25
    E0 / atoms = -421.61727 / 50 = -8.43235 eV
polymorph S69, state S69, 50 atoms: 1 F= -.42148017E+03 E0= -.42148017E+03  d E =-.111173E-22
    E0 / atoms = -421.48017 / 50 = -8.42960 eV
polymorph S60, state S60, 50 atoms: 1 F= -.42142119E+03 E0= -.42142119E+03  d E =-.504630E-34
    E0 / atoms = -421.42119 / 50 = -8.42842 eV
polymorph S137, state S137, 50 atoms: 1 F= -.42137769E+03 E0= -.42137769E+03  d E =-.969944E-27
    E0 / atoms = -421.37769 / 50 = -8.42755 eV
polymorph S91, state S91, 50 atoms: 1 F= -.42137437E+03 E0= -.42137437E+03  d E =-.203394E-22
    E0 / atoms = -421.37437 / 50 = -8.42749 eV
polymorph S147, state S147, 50 atoms: 1 F= -.42129600E+03 E0= -.42129600E+03  d E =-.170600E-44
    E0 / atoms = -421.29600 / 50 = -8.42592 eV
polymorph F3-1, state F1-SQS, 50 atoms: 1 F= -.42120282E+03 E0= -.42120282E+03  d E =-.140271E-29
    E0 / atoms = -421.20282 / 50 = -8.42406 eV
polymorph S806, state S806, 25 atoms: 1 F= -.21028679E+03 E0= -.21028679E+03  d E =-.346387E-29
    E0 / atoms = -210.28679 / 25 = -8.41147 eV
The same for the competing phases that are in no reaction up to 1200 K:
CaF3K, 20 atoms: 1 F= -.18816950E+03 E0= -.18816950E+03  d E =-.801347E-41
    E0 / atoms = -188.16950 / 20 = -9.40847 eV

VASP's OSZICAR for state F3-1:
       N       E                     dE             d eps       ncg     rms          rms(c)
DAV:   1    -0.422419290743E+03   -0.42242E+03   -0.94468E+00  8672   0.204E+01    0.271E+00
DAV:   2    -0.422448775698E+03   -0.29485E-01   -0.13718E+00 11128   0.942E+00    0.455E+00
DAV:   3    -0.422463101780E+03   -0.14326E-01   -0.13644E-01  9928   0.186E+00    0.442E+00
DAV:   4    -0.422462658140E+03    0.44364E-03   -0.91780E-03 12008   0.506E-01    0.441E+00
DAV:   5    -0.422456850141E+03    0.58080E-02   -0.24319E-02  9816   0.119E+00    0.184E+00
DAV:   6    -0.422454284949E+03    0.25652E-02   -0.33126E-02  9640   0.129E+00    0.213E+00
DAV:   7    -0.422454629909E+03   -0.34496E-03   -0.40447E-03  9920   0.394E-01    0.205E+00
DAV:   8    -0.422454741085E+03   -0.11118E-03   -0.36164E-04 10128   0.168E-01    0.226E+00
DAV:   9    -0.422455039127E+03   -0.29804E-03   -0.21893E-03  9056   0.906E-01    0.175E+00
DAV:  10    -0.422456510257E+03   -0.14711E-02   -0.49451E-03  9648   0.107E+00    0.238E+00
DAV:  11    -0.422455215795E+03    0.12945E-02   -0.22211E-03 10472   0.460E-01    0.136E+00
DAV:  12    -0.422454970250E+03    0.24555E-03   -0.31371E-04 10984   0.119E-01    0.124E+00
DAV:  13    -0.422454645020E+03    0.32523E-03   -0.15437E-04  8368   0.109E-01    0.993E-01
DAV:  14    -0.422454059249E+03    0.58577E-03   -0.81328E-04  9784   0.212E-01    0.522E-01
DAV:  15    -0.422453817133E+03    0.24212E-03   -0.70828E-04 10520   0.175E-01    0.308E-01
DAV:  16    -0.422453809606E+03    0.75272E-05   -0.11961E-03  9680   0.292E-01    0.605E-01
DAV:  17    -0.422453839410E+03   -0.29804E-04   -0.36216E-04 10528   0.192E-01    0.492E-01
DAV:  18    -0.422453753145E+03    0.86265E-04   -0.45921E-05  5816   0.145E-01    0.295E-01
DAV:  19    -0.422453675590E+03    0.77556E-04   -0.21112E-04  8088   0.164E-01    0.934E-02
DAV:  20    -0.422453682020E+03   -0.64302E-05   -0.66512E-05  5296   0.379E-02
   1 F= -.42245368E+03 E0= -.42245368E+03  d E =-.314400E-18

VASP's OUTCAR for state F3-1, positions and forces, with the atoms in the order F F F F F F F F F F F F F F F F F F F F F F F F F F F F F F F F F F F F K K K K Ca Ca Ca Ca Ge Ge Ge Ge Ge Ge:
 POSITION                                       TOTAL-FORCE (eV/Angst)
 -----------------------------------------------------------------------------------
      3.58221      6.78179      1.99379        -0.015226     -0.000056     -0.006299
      5.86486      5.36071     14.06293        -0.002423     -0.006714     -0.004120
      0.86017      5.82266      4.80562         0.010474      0.001792      0.000771
      1.35820      7.99814      7.96063        -0.006517     -0.001116     -0.003756
      4.09851      3.39333     12.57730         0.010474     -0.001792      0.000771
      2.95275      1.21785      0.17290        -0.006517      0.001116     -0.003756
      4.27264      2.74002      7.94845         0.004686      0.006662      0.012871
      1.98765      2.43420      9.78151        -0.015226      0.000056     -0.006299
      3.16914      0.47334      2.52348        -0.001492      0.000983      0.002051
      1.57459      8.74265     10.31121        -0.001492     -0.000983      0.002051
      6.02094      7.35475     12.56336        -0.004426      0.006955     -0.012473
      4.91617      3.10686      5.54686         0.014624      0.005236     -0.003278
      2.79184      2.96272      2.07246        -0.000372      0.005653      0.002317
      4.75509      2.95015      0.48225         0.001638      0.001988     -0.000177
      2.14003      1.49458      7.19421        -0.016805     -0.004430      0.006534
      4.42994      0.74483      6.44948         0.002883     -0.006110      0.004466
      5.37837      7.72141     14.96589        -0.016805      0.004430      0.006534
      1.03430      6.47597      0.17677         0.004686     -0.006662      0.012871
      1.19728      6.25327      9.86019        -0.000372     -0.005653      0.002317
      3.16053      6.26584      8.26998         0.001638     -0.001988     -0.000177
      2.83539      8.47117     14.23721         0.002883      0.006110      0.004466
      3.47851      7.04640     10.75128         0.010363     -0.000626      0.008705
      5.07306      2.16959      2.96355         0.010363      0.000626      0.008705
      2.78260      1.86124      4.79168        -0.004426     -0.006955     -0.012473
      3.43634      5.08485      3.89392        -0.005862     -0.010462      0.009158
      0.64969      5.08286      2.45252        -0.000204     -0.001620     -0.003167
      3.89534      7.55883      4.47768        -0.000721      0.002820      0.002183
      1.02911      7.56980      2.90676         0.000620      0.007657     -0.007523
      4.26745      1.64619     10.67844         0.000620     -0.007657     -0.007523
      3.88802      4.13313     10.22420        -0.000204      0.001620     -0.003167
      2.30078      1.65717     12.26541        -0.000721     -0.002820      0.002183
      1.84179      4.13115     11.68164        -0.005862      0.010462      0.009158
      3.32161      6.10913     13.33459         0.014624     -0.005236     -0.003278
      2.62652      3.85528      6.29125        -0.002423      0.006714     -0.004120
      0.37775      0.47406      1.07693         0.005000     -0.010275     -0.005208
      3.61609      8.74193      8.84861         0.005000      0.010275     -0.005208
      4.89834      0.56109     13.03550         0.000936     -0.000045      0.000485
      1.66000      8.65490      5.26382         0.000936      0.000045      0.000485
      5.39545      5.16357      7.48713        -0.000497     -0.001584      0.000275
      3.80090      4.05243     15.27486        -0.000497      0.001584      0.000275
      4.88929      5.51330     11.73950        -0.001687     -0.002780     -0.000781
      1.65095      3.70269      3.96782        -0.001687      0.002780     -0.000781
      5.40506      0.90432      8.77924         0.002896     -0.002616     -0.000401
      2.16672      8.31167      1.00756         0.002896      0.002616     -0.000401
      3.52849      2.29956      6.36942         0.002131     -0.000957     -0.004351
      1.93393      6.91643     14.15715         0.002131      0.000957     -0.004351
      2.44449      7.47395      9.35595        -0.001468     -0.009957      0.006098
      4.03905      1.74204      1.56822        -0.001468      0.009957      0.006098
      3.01711      2.86490     11.17963         0.001448     -0.007213     -0.004381
      4.61167      6.35109      3.39190         0.001448      0.007213     -0.004381
 -----------------------------------------------------------------------------------
    total drift:                                0.039579     -0.000000     -0.019723
